# Excerpts of the magnetic runs: LiCrGaCuCl6 (part 1 of 3)

The nominal charges in LiCrGaCuCl6 are Li +1, Cr +3, Ga +1, Cu +1 and Cl -1.

Starting structure, polymorph S7 (state S2), as r²SCAN+rVV10 relaxed it
atoms  volume (Å³ an atom)
20     22.455

Our DFT code, linear response in r²SCAN+U, polymorph S7, in a first state, with U in = Cr 4.0 eV, cell repeated 2×2×1
Crystal: 80 atoms, lattice volume = 1796.411 Å³
Cr (atom 14 and its equivalents): n₀ = 4.5362, χ₀ = -0.1252 eV⁻¹, χ = -0.0928 eV⁻¹, U = 2.787 eV
Cr (atom 15 and its equivalents): n₀ = 4.5305, χ₀ = -0.1275 eV⁻¹, χ = -0.0938 eV⁻¹, U = 2.819 eV

Our DFT code, linear response in r²SCAN+U, polymorph S7, in the lowest state of the search below, with U in = Cr 2.8 eV, cell repeated 2×2×1
Crystal: 80 atoms, lattice volume = 1796.411 Å³
Cr (atom 14 and its equivalents): n₀ = 4.5693, χ₀ = -0.1361 eV⁻¹, χ = -0.0981 eV⁻¹, U = 2.840 eV
Cr (atom 15 and its equivalents): n₀ = 4.5644, χ₀ = -0.1390 eV⁻¹, χ = -0.0993 eV⁻¹, U = 2.880 eV

U by element, polymorph S7. The U used comes from the state before the last search, as the mean over that element's sites, and the last column is how far it moves when recalculated in that search's lowest state
element  U used (eV)  from             change (eV)
Cr       2.8          linear response  0.06

Occupation-matrix control in r²SCAN+U, polymorph S7, Cr with 4 electrons: 9 of 9 starts converged (the shell has 5 high-spin fillings), and the lowest 9 are listed
start                     above lowest (eV an ion)  gap (eV)  moments (μB)
↑ z2 xz yz xy, ↓ none     0.0000                    1.67      Cr +3.46,+3.47
↑ z2 xz yz x2-y2, ↓ none  0.0000                    1.67      Cr +3.46,+3.47
↑ z2 yz x2-y2 xy, ↓ none  0.0000                    1.67      Cr +3.46,+3.47
↑ z2 xz x2-y2 xy, ↓ none  0.0000                    1.67      Cr +3.46,+3.47
↑ xz yz x2-y2 xy, ↓ none  0.8035                    0.52      Cr +3.44,+3.44
↑ xz yz xy, ↓ yz          1.1743                    2.35      Cr +1.74,+1.73
↑ xz yz xy, ↓ xz          1.1754                    2.44      Cr +1.73,+1.74
↑ xz yz, ↓ xz yz          3.6392                    1.44      Cr +0.00,+0.00
↑ yz xy, ↓ yz xy          3.8990                    1.37      Cr +0.00,+0.00

Our DFT code, U-ramping in r²SCAN+U, polymorph S7 (some columns)
ramp step   1: up U = 0.0000 eV  F+E_penalty+E_count = -41046.95391600 eV  (n_scf = 21, accepted)
ramp step   2: up U = 0.2500 eV  F+E_penalty+E_count = -41046.79927685 eV  (n_scf = 11, accepted)
ramp step   3: up U = 0.5000 eV  F+E_penalty+E_count = -41046.64652714 eV  (n_scf = 11, accepted)
ramp step   4: up U = 1.0000 eV  F+E_penalty+E_count = -41046.34650761 eV  (n_scf = 11, accepted)
ramp step   5: up U = 1.5000 eV  F+E_penalty+E_count = -41046.05353162 eV  (n_scf = 12, accepted)
ramp step   6: up U = 2.2500 eV  F+E_penalty+E_count = -41045.62670952 eV  (n_scf = 14, accepted)
ramp step   7: up U = 2.8000 eV  F+E_penalty+E_count = -41045.32298798 eV  (n_scf = 14, accepted)

The routes to the ground state at that U, polymorph S7. Each is named for its start, which the run is free to leave. The fillings tried have the nominal charge's count of electrons, or one within an electron of it. Where none of them beat the state that the search began with, an element's lowest filling is that state's
route                          E (eV)        gap (eV)  moments (μB)
lowest of all                  -41045.33156  1.732     Cr +3.46,-3.46
each element's lowest filling  -41045.32299  1.672     Cr +3.46,+3.47
Our code's search              -41045.33156  1.732     Cr +3.46,-3.46
U-ramping                      -41045.32299  1.672     Cr +3.46,+3.47

Unlike fillings after relaxation of the cell and atoms in r²SCAN+U+D4, polymorph S7. The spin orders are calculated on filling 1
state      atoms  volume (Å³ an atom)  space group  E (eV)        gap (eV)  moments (μB)
filling 1  20     22.812               P1           -41047.1037   1.551     Cr +3.49,+3.50
filling 2  20     22.419               P1           -41044.81374  2.328     Cr +1.75,+1.74

The same in HSE06+D4, polymorph S7
state      E (eV)        gap (eV)  moments (μB)
filling 1  -40968.77578  2.935     Cr +3.47,+3.47
filling 2  -40966.42377  2.94      Cr +1.76,+1.75

The primitive cell to which the supercells and wavevectors below refer, and its spins, polymorph S7
a =   3.0146  -5.5374  -0.0377  (Å; length 6.305)
b =  -6.3086  -0.0009   0.0340  (Å; length 6.309)
c =   2.7942   1.5585 -13.0684  (Å; length 13.454)
element  fractional position   moment (μB)
Cr       0.4072 0.4375 0.2562  +3.49
Cr       0.7392 0.1130 0.2582  +3.50

Collinear spin orders in r²SCAN+U, polymorph S7: the lowest 14 of 48, each against parallel spins in its own supercell (rows of the matrix on the primitive cell)
supercell    spins     above parallel (meV a primitive cell)  gap (eV)
100/010/002  uddu      -7.086                                 1.58
100/010/001  ud        -7.086                                 1.58
101/013/004  uuuddddu  -6.241                                 1.60
101/011/002  uudd      -5.379                                 1.60
110/020/001  uudd      -5.379                                 1.60
101/010/004  ududdudu  -5.360                                 1.60
101/010/004  uududdud  -5.305                                 1.61
103/012/004  uudduddu  -5.050                                 1.59
100/040/001  uuuddddu  -4.761                                 1.59
102/010/003  uuduud    -4.746                                 1.59
100/012/003  uuuddu    -4.734                                 1.57
102/010/003  uududd    -4.710                                 1.60
100/011/002  uddu      -4.687                                 1.59
100/020/001  uddu      -4.684                                 1.59

The order that is called the lowest from here on, polymorph S7
ud in 100/010/001
It lies 0.001 meV a primitive cell above uddu in 100/010/002, and is taken because a near-tie goes to the earlier supercell in a fixed list, and to parallel spins.

Heisenberg fit, E = −Σ J s·s′ over pairs of unit spins within 13.5 Å, polymorph S7: 48 orders, rms energy 3.887 meV, rms miss of an order that is left out 0.012 meV
pair   distance (Å)  pairs a cell  J (meV)  error (meV)
Cr–Cr  3.56–3.56     1             -0.639   0.002
Cr–Cr  3.70–3.70     1             -1.699   0.002
Cr–Cr  3.74–3.74     1             -1.159   0.002
Cr–Cr  6.30–6.31     4             0.041    0.001
Cr–Cr  6.44–6.44     2             -0.048   0.001
Cr–Cr  7.28–7.28     1             -0.047   0.002
Cr–Cr  7.35–7.35     1             -0.005   0.002
Cr–Cr  7.38–7.38     1             -0.004   0.002
Cr–Cr  9.54–9.55     2             0.000    0.001
Cr–Cr  9.71–9.71     1             0.003    0.002
Cr–Cr  9.74–9.74     1             0.002    0.002
Cr–Cr  9.82–9.82     1             0.003    0.002
Cr–Cr  9.86–9.86     1             0.003    0.002
Cr–Cr  10.84–10.84   2             -0.001   0.001
Cr–Cr  11.08–11.09   4             -0.000   0.001
Cr–Cr  12.61–12.62   4             -0.000   0.001
Cr–Cr  12.89–12.89   2             0.002    0.001
Cr–Cr  13.09–13.11   3             -0.001   0.001
Cr–Cr  13.19–13.21   2             0.001    0.001
Cr–Cr  13.36–13.36   1             0.000    0.002
Cr–Cr  13.39–13.39   1             -0.000   0.002
Cr–Cr  13.45–13.46   3             0.001    0.001

Our DFT code, HSE06, polymorph S7, the lowest order, run in supercell 100/010/002
Crystal: 40 atoms, lattice volume = 912.487 Å³
Magnetization: 0.0000 μB (182.0000 up, 182.0000 down)
Absolute magnetization: 16.4570 μB (∫|ρ↑−ρ↓|, with the PAW one-centre terms)
E sigma→0 (E₀):  -81929.472844 eV

Our DFT code, HSE06, polymorph S7, a rival (uddu in 100/010/002), run in supercell 100/010/002
Crystal: 40 atoms, lattice volume = 912.487 Å³
Magnetization: 0.0000 μB (182.0000 up, 182.0000 down)
Absolute magnetization: 16.4569 μB (∫|ρ↑−ρ↓|, with the PAW one-centre terms)
E sigma→0 (E₀):  -81929.472844 eV

That rival above the lowest order, polymorph S7. It is the closest among the orders that fit one supercell with the lowest, kept their moments before the hybrid and differ from it in the fitted pairs' alignments. The hybrid's difference is rounded to a hundredth of a meV
functional  meV a primitive cell
r²SCAN+U    -0.001
HSE06       0.000

Classical Monte Carlo on the fitted couplings, without anisotropy, polymorph S7. The order parameter m is the root of the spins' share in their strongest wavevector, and the other columns are the largest cell's. χ is from the net moment's mean square with nothing subtracted, so in a cell with a net moment it grows with the cell
T (K)  m, 512 spins  m, 1152 spins  m, 5184 spins  C (k_B a spin)  χ (μB/T a spin)  net moment / saturation  wavevector
0.799  0.856         0.832          0.757          1.02            0.0655           0.002                    0 0 0
1.06   0.699         0.627          0.850          1.08            0.0674           0.002                    0 0 0
1.41   0.735         0.684          0.664          1.03            0.0717           0.002                    0 0 0.125
1.87   0.729         0.641          0.576          0.98            0.0794           0.003                    0 0 0.125
2.31   0.630         0.689          0.538          1.06            0.0681           0.003                    0 0 0
3.06   0.624         0.650          0.472          0.98            0.0776           0.004                    0 0 0
4.07   0.590         0.603          0.416          1.12            0.0665           0.004                    0 0 0.25
5.03   0.522         0.490          0.354          1.49            0.0796           0.005                    0 0 0.125
6.67   0.362         0.270          0.154          1.33            0.0765           0.006                    0 0 0.125
8.85   0.224         0.164          0.089          1.23            0.0802           0.006                    0 0 0.125
10.9   0.185         0.134          0.071          0.62            0.0969           0.008                    0 0 0.375
14.5   0.162         0.115          0.060          0.43            0.0842           0.009                    0.056 0.889 0.75

Peaks in that Monte Carlo, polymorph S7
spins  peak of m's variance (K)  maximum of smoothed C (K)  its height (k_B a spin)
512    2.56                      6.21                       1.44
1152   3.08                      6.21                       1.46
5184   2.5                       6.21                       1.50
peak of m's variance for 8 sets of couplings drawn from the fit's errors, each cooled through half as many temperatures, 512 spins (K): 2.24, 2.25, 2.34, 0.83, 1.45, 0.54, 0.62, 1.59
their standard deviation (K): 0.75
m at the lowest temperature (0.297 K), from the smallest cell to the largest: 0.746, 0.878, 0.940
the largest cell's strongest wavevector at the 32 temperatures below the peak: 0 0 0 at 24; 0 0 0.125 at 7; 0 0 0.25 at 1
its highest m there: 0.940

The lowest order after its own relaxation in r²SCAN+U+D4, polymorph S7
state         atoms  volume (Å³ an atom)  space group  E (eV)        gap (eV)  moments (μB)
lowest order  20     22.812               P1           -41047.11073  1.601     Cr +3.49,-3.49


Our DFT code, the lowest of the runs with spin–orbit coupling, polymorph S7. Fully relativistic potentials give this energy a zero of its own.
  R²SCAN+U gives a shell that isn't half full too little orbital moment, in an f shell by several times, so its orbital and total
  moments here are unreliable
Magnetization: |M| = 0.0001 μB,  M = (-0.0001, +0.0001, +0.0000) μB
E sigma→0 (E₀):  -41030.765705 eV
--- Hubbard shell moments (per corrected site; Tr N in electrons; μ in μ_B) ---
  shell 0 (Cr): Tr N=4.5518  μ_S=(-1.6559, -2.7947, -2.1414)  μ_L=(+0.0137, +0.0224, +0.0169)  μ=(-1.6421, -2.7722, -2.1245)
  shell 1 (Cr): Tr N=4.5465  μ_S=(+1.6570, +2.7967, +2.1429)  μ_L=(-0.0136, -0.0235, -0.0170)  μ=(+1.6435, +2.7731, +2.1259)



Our DFT code, high-frequency dielectric tensor by linear response in HSE06, polymorph S7, and the hybrid's share of exact exchange
  3.243   -0.029   -0.004
 -0.029    3.177   -0.019
 -0.004   -0.019    3.098
3 / trace = 3 / 9.519 = 0.315
Our DFT code warned that the k-mesh looks too coarse for this response.

On the structure relaxed in r2SCAN+EpsX+D4, polymorph S7 (20 atoms, P1, 22.627 Å³ an atom). The gaps are between the points of a coarse k-mesh, and so are upper limits
method and order                E (eV)        gap (eV)  net moment (μB)  moments (μB)
r2SCAN+EpsX+D4, lowest order    -41037.38651  5.255     0.0              Cr +3.48,-3.48
r2SCAN+EpsX+D4, parallel spins  -41037.37649  5.078     8.0              Cr +3.49,+3.49
HSE06+D4, lowest order          -40968.83731  3.145     0.0              Cr +3.44,-3.44

The lowest order's own cell after that relaxation, and its moments over 0.3 μB, polymorph S7
a =   3.0068  -5.5228   0.0014  (Å; length 6.288)
b =  -6.2912  -0.0003   0.0034  (Å; length 6.291)
c =   2.7232   1.6116 -13.0268  (Å; length 13.406)
element  fractional position   moment (μB)
Cr       0.4140 0.4359 0.2555  +3.48
Cr       0.7450 0.1128 0.2574  -3.48

Starting structure, polymorph S11, as r²SCAN+rVV10 relaxed it
atoms  volume (Å³ an atom)
20     22.346

Our DFT code, linear response in r²SCAN+U, polymorph S11, in a first state, with U in = Cr 4.0 eV, cell repeated 2×2×1
Crystal: 80 atoms, lattice volume = 1787.673 Å³
Cr (atom 14 and its equivalents): n₀ = 4.5263, χ₀ = -0.1255 eV⁻¹, χ = -0.0931 eV⁻¹, U = 2.777 eV
Cr (atom 15 and its equivalents): n₀ = 4.5271, χ₀ = -0.1259 eV⁻¹, χ = -0.0932 eV⁻¹, U = 2.794 eV

Our DFT code, linear response in r²SCAN+U, polymorph S11, in the lowest state of the search below, with U in = Cr 2.79 eV, cell repeated 2×2×1
Crystal: 80 atoms, lattice volume = 1787.673 Å³
Cr (atom 14 and its equivalents): n₀ = 4.5611, χ₀ = -0.1375 eV⁻¹, χ = -0.0988 eV⁻¹, U = 2.851 eV
Cr (atom 15 and its equivalents): n₀ = 4.5616, χ₀ = -0.1379 eV⁻¹, χ = -0.0989 eV⁻¹, U = 2.863 eV

U by element, polymorph S11. The U used comes from the state before the last search, as the mean over that element's sites, and the last column is how far it moves when recalculated in that search's lowest state
element  U used (eV)  from             change (eV)
Cr       2.79         linear response  0.07

Occupation-matrix control in r²SCAN+U, polymorph S11, Cr with 4 electrons: 9 of 9 starts converged (the shell has 5 high-spin fillings), and the lowest 9 are listed
start                     above lowest (eV an ion)  gap (eV)  moments (μB)
↑ z2 xz yz xy, ↓ none     0.0000                    1.55      Cr +3.46,+3.48
↑ z2 xz x2-y2 xy, ↓ none  0.0000                    1.55      Cr +3.46,+3.48
↑ z2 yz x2-y2 xy, ↓ none  0.0000                    1.55      Cr +3.46,+3.48
↑ xz yz x2-y2 xy, ↓ none  0.6758                    0.73      Cr +3.43,+3.45
↑ xz yz xy, ↓ xz          1.1454                    2.31      Cr +1.73,+1.74
↑ z2 xz yz x2-y2, ↓ none  1.2411                    0.49      Cr +3.41,+3.43
↑ xz yz xy, ↓ xy          1.7797                    1.62      Cr +1.77,+1.78
↑ xz xy, ↓ xz xy          3.7680                    1.47      Cr +0.00,+0.00
↑ yz xy, ↓ yz xy          3.8315                    1.19      Cr +0.00,+0.00

Our DFT code, U-ramping in r²SCAN+U, polymorph S11 (some columns)
ramp step   1: up U = 0.0000 eV  F+E_penalty+E_count = -41046.93984804 eV  (n_scf = 22, accepted)
ramp step   2: up U = 0.2500 eV  F+E_penalty+E_count = -41046.78461570 eV  (n_scf = 11, accepted)
ramp step   3: up U = 0.5000 eV  F+E_penalty+E_count = -41046.63146733 eV  (n_scf = 11, accepted)
ramp step   4: up U = 1.0000 eV  F+E_penalty+E_count = -41046.33110317 eV  (n_scf = 13, accepted)
ramp step   5: up U = 1.5000 eV  F+E_penalty+E_count = -41046.03824111 eV  (n_scf = 13, accepted)
ramp step   6: up U = 2.2500 eV  F+E_penalty+E_count = -41045.61221548 eV  (n_scf = 14, accepted)
ramp step   7: up U = 2.7900 eV  F+E_penalty+E_count = -41045.31488007 eV  (n_scf = 14, accepted)

The routes to the ground state at that U, polymorph S11. Each is named for its start, which the run is free to leave. The fillings tried have the nominal charge's count of electrons, or one within an electron of it. Where none of them beat the state that the search began with, an element's lowest filling is that state's
route                          E (eV)        gap (eV)  moments (μB)
lowest of all                  -41045.31488  1.552     Cr +3.46,+3.48
each element's lowest filling  -41045.31488  1.552     Cr +3.46,+3.48
Our code's search              -41045.31488  1.552     Cr +3.46,+3.48
U-ramping                      -41045.31488  1.552     Cr +3.46,+3.48

Unlike fillings after relaxation of the cell and atoms in r²SCAN+U+D4, polymorph S11. The spin orders are calculated on filling 1
state      atoms  volume (Å³ an atom)  space group  E (eV)        gap (eV)  moments (μB)
filling 1  20     22.699               P1           -41047.1004   1.436     Cr +3.48,+3.51
filling 2  20     22.307               P1           -41044.83013  2.322     Cr +1.74,+1.74

The same in HSE06+D4, polymorph S11
state      E (eV)        gap (eV)  moments (μB)
filling 1  -40968.76454  2.936     Cr +3.46,+3.48
filling 2  -40966.42475  2.972     Cr +1.75,+1.76

The primitive cell to which the supercells and wavevectors below refer, and its spins, polymorph S11
a =   6.2427   0.0036   0.0118  (Å; length 6.243)
b =  -3.1076   5.5198  -0.0002  (Å; length 6.334)
c =  -0.4263  -3.1610  13.1662  (Å; length 13.547)
element  fractional position   moment (μB)
Cr       0.9943 0.0794 0.7675  +3.48
Cr       0.3180 0.7403 0.7656  +3.51

Collinear spin orders in r²SCAN+U, polymorph S11: the lowest 14 of 44, each against parallel spins in its own supercell (rows of the matrix on the primitive cell)
supercell    spins     above parallel (meV a primitive cell)  gap (eV)
100/010/004  uuuuuudd  0.000                                  1.40
100/010/002  uudd      0.001                                  1.41
110/040/001  uuuddddu  0.601                                  1.46
100/011/004  uuuddddu  0.627                                  1.43
100/012/003  uuuddu    0.827                                  1.42
103/012/004  udduuddu  1.164                                  1.46
103/010/004  uuuudddd  1.170                                  1.45
101/011/002  uddu      1.194                                  1.48
100/011/002  uddu      1.236                                  1.45
100/020/001  uddu      1.236                                  1.45
100/012/003  uuuddd    1.392                                  1.42
100/011/004  uuuudddd  1.466                                  1.42
102/012/003  uuuddu    1.509                                  1.44
101/010/003  uududd    1.575                                  1.46

The order that is called the lowest from here on, polymorph S11
uu in 100/010/001


Our DFT code, HSE06, polymorph S11, the lowest order, run in supercell 100/010/002
Crystal: 40 atoms, lattice volume = 907.954 Å³
Magnetization: 16.0000 μB (190.0000 up, 174.0000 down)
Absolute magnetization: 16.5590 μB (∫|ρ↑−ρ↓|, with the PAW one-centre terms)
E sigma→0 (E₀):  -81929.387129 eV

Our DFT code, HSE06, polymorph S11, a rival (uudd in 100/010/002), run in supercell 100/010/002
Crystal: 40 atoms, lattice volume = 907.954 Å³
Magnetization: 0.0000 μB (182.0000 up, 182.0000 down)
Absolute magnetization: 16.5583 μB (∫|ρ↑−ρ↓|, with the PAW one-centre terms)
E sigma→0 (E₀):  -81929.387131 eV

That rival above the lowest order, polymorph S11. It is the closest among the orders that fit one supercell with the lowest, kept their moments before the hybrid and differ from it in the fitted pairs' alignments. The hybrid's difference is rounded to a hundredth of a meV
functional  meV a primitive cell
r²SCAN+U    0.001
HSE06       -0.000
other orders that lie below that rival in r²SCAN+U and weren't run in HSE06: 1, the nearest within 0.000 meV of the lowest



The lowest order after its own relaxation in r²SCAN+U+D4, polymorph S11
state         atoms  volume (Å³ an atom)  space group  E (eV)       gap (eV)  moments (μB)
lowest order  20     22.699               P1           -41047.1004  1.436     Cr +3.48,+3.51


Our DFT code, the lowest of the runs with spin–orbit coupling, polymorph S11. Fully relativistic potentials give this energy a zero of its own.
  R²SCAN+U gives a shell that isn't half full too little orbital moment, in an f shell by several times, so its orbital and total
  moments here are unreliable
Magnetization: |M| = 7.9980 μB,  M = (+4.0255, +3.6367, +5.8768) μB
E sigma→0 (E₀):  -41030.749975 eV
--- Hubbard shell moments (per corrected site; Tr N in electrons; μ in μ_B) ---
  shell 0 (Cr): Tr N=4.5418  μ_S=(+1.9577, +1.7685, +2.8581)  μ_L=(-0.0115, -0.0045, -0.0155)  μ=(+1.9462, +1.7641, +2.8426)
  shell 1 (Cr): Tr N=4.5440  μ_S=(+1.9593, +1.7703, +2.8606)  μ_L=(-0.0137, -0.0191, -0.0207)  μ=(+1.9457, +1.7512, +2.8399)



Our DFT code, high-frequency dielectric tensor by linear response in HSE06, polymorph S11, and the hybrid's share of exact exchange
  3.243   -0.012   -0.007
 -0.012    3.225    0.020
 -0.007    0.020    3.179
3 / trace = 3 / 9.647 = 0.311
Our DFT code warned that the k-mesh looks too coarse for this response.

On the structure relaxed in r2SCAN+EpsX+D4, polymorph S11 (20 atoms, P1, 22.549 Å³ an atom). The gaps are between the points of a coarse k-mesh, and so are upper limits
method and order              E (eV)        gap (eV)  net moment (μB)  moments (μB)
r2SCAN+EpsX+D4, lowest order  -41037.52321  5.043     8.0              Cr +3.48,+3.50
HSE06+D4, lowest order        -40968.79809  2.98      8.0              Cr +3.44,+3.46

The lowest order's own cell after that relaxation, and its moments over 0.3 μB, polymorph S11
a =   6.2395   0.0015   0.0074  (Å; length 6.239)
b =  -3.1079   5.5026   0.0015  (Å; length 6.320)
c =  -0.4343  -3.1516  13.1303  (Å; length 13.510)
element  fractional position   moment (μB)
Cr       0.9935 0.0802 0.7684  +3.48
Cr       0.3170 0.7413 0.7665  +3.50

Starting structure, polymorph S12, as r²SCAN+rVV10 relaxed it
atoms  volume (Å³ an atom)
20     22.296

Our DFT code, linear response in r²SCAN+U, polymorph S12, in a first state, with U in = Cr 4.0 eV, cell repeated 2×2×1
Crystal: 80 atoms, lattice volume = 1783.701 Å³
Cr (atom 14 and its equivalents): n₀ = 4.5273, χ₀ = -0.1257 eV⁻¹, χ = -0.0931 eV⁻¹, U = 2.784 eV
Cr (atom 15 and its equivalents): n₀ = 4.5270, χ₀ = -0.1259 eV⁻¹, χ = -0.0931 eV⁻¹, U = 2.796 eV

Our DFT code, linear response in r²SCAN+U, polymorph S12, in the lowest state of the search below, with U in = Cr 2.79 eV, cell repeated 2×2×1
Crystal: 80 atoms, lattice volume = 1783.701 Å³
Cr (atom 14 and its equivalents): n₀ = 4.5620, χ₀ = -0.1378 eV⁻¹, χ = -0.0988 eV⁻¹, U = 2.857 eV
Cr (atom 15 and its equivalents): n₀ = 4.5616, χ₀ = -0.1378 eV⁻¹, χ = -0.0988 eV⁻¹, U = 2.866 eV

U by element, polymorph S12. The U used comes from the state before the last search, as the mean over that element's sites, and the last column is how far it moves when recalculated in that search's lowest state
element  U used (eV)  from             change (eV)
Cr       2.79         linear response  0.07

Occupation-matrix control in r²SCAN+U, polymorph S12, Cr with 4 electrons: 9 of 9 starts converged (the shell has 5 high-spin fillings), and the lowest 9 are listed
start                     above lowest (eV an ion)  gap (eV)  moments (μB)
↑ z2 xz yz xy, ↓ none     0.0000                    1.54      Cr +3.46,+3.48
↑ z2 xz x2-y2 xy, ↓ none  0.0000                    1.54      Cr +3.46,+3.48
↑ z2 yz x2-y2 xy, ↓ none  0.0000                    1.54      Cr +3.46,+3.48
↑ xz yz x2-y2 xy, ↓ none  0.6784                    0.73      Cr +3.43,+3.45
↑ xz yz xy, ↓ xz          1.1460                    2.31      Cr +1.73,+1.74
↑ z2 xz yz x2-y2, ↓ none  1.2416                    0.48      Cr +3.41,+3.43
↑ xz yz xy, ↓ xy          1.7802                    1.62      Cr +1.77,+1.78
↑ xz xy, ↓ xz xy          3.7688                    1.46      Cr +0.00,+0.00
↑ yz xy, ↓ yz xy          3.8306                    1.18      Cr +0.00,+0.00

Our DFT code, U-ramping in r²SCAN+U, polymorph S12 (some columns)
ramp step   1: up U = 0.0000 eV  F+E_penalty+E_count = -41046.93248408 eV  (n_scf = 22, accepted)
ramp step   2: up U = 0.2500 eV  F+E_penalty+E_count = -41046.77714311 eV  (n_scf = 11, accepted)
ramp step   3: up U = 0.5000 eV  F+E_penalty+E_count = -41046.62388779 eV  (n_scf = 11, accepted)
ramp step   4: up U = 1.0000 eV  F+E_penalty+E_count = -41046.32331600 eV  (n_scf = 13, accepted)
ramp step   5: up U = 1.5000 eV  F+E_penalty+E_count = -41046.03025492 eV  (n_scf = 13, accepted)
ramp step   6: up U = 2.2500 eV  F+E_penalty+E_count = -41045.60394497 eV  (n_scf = 14, accepted)
ramp step   7: up U = 2.7900 eV  F+E_penalty+E_count = -41045.30641339 eV  (n_scf = 14, accepted)

The routes to the ground state at that U, polymorph S12. Each is named for its start, which the run is free to leave. The fillings tried have the nominal charge's count of electrons, or one within an electron of it. Where none of them beat the state that the search began with, an element's lowest filling is that state's
route                          E (eV)        gap (eV)  moments (μB)
lowest of all                  -41045.30641  1.544     Cr +3.46,+3.48
each element's lowest filling  -41045.30641  1.544     Cr +3.46,+3.48
Our code's search              -41045.30641  1.544     Cr +3.46,+3.48
U-ramping                      -41045.30641  1.544     Cr +3.46,+3.48

Unlike fillings after relaxation of the cell and atoms in r²SCAN+U+D4, polymorph S12. The spin orders are calculated on filling 1
state      atoms  volume (Å³ an atom)  space group  E (eV)        gap (eV)  moments (μB)
filling 1  20     22.697               P1           -41047.09844  1.426     Cr +3.48,+3.51
filling 2  20     22.288               P1           -41044.82495  2.312     Cr +1.74,+1.75

The same in HSE06+D4, polymorph S12
state      E (eV)        gap (eV)  moments (μB)
filling 1  -40968.76084  2.93      Cr +3.46,+3.48
filling 2  -40966.42849  3.0       Cr +1.75,+1.76

The primitive cell to which the supercells and wavevectors below refer, and its spins, polymorph S12
a =   6.2421   0.0087  -0.0062  (Å; length 6.242)
b =   3.1082   5.5249  -0.0065  (Å; length 6.339)
c =   0.3725   0.4326  13.1723  (Å; length 13.185)
element  fractional position   moment (μB)
Cr       0.2776 0.9864 0.2465  +3.48
Cr       0.9398 0.6481 0.2476  +3.51

Collinear spin orders in r²SCAN+U, polymorph S12: the lowest 14 of 48, each against parallel spins in its own supercell (rows of the matrix on the primitive cell)
supercell    spins     above parallel (meV a primitive cell)  gap (eV)
100/010/004  uuuuuudd  0.001                                  1.39
100/010/002  uudd      0.002                                  1.40
100/040/001  uuuudddd  0.701                                  1.42
100/011/003  uuuudd    0.925                                  1.42
201/010/002  uuduuddd  0.975                                  1.45
300/010/001  uuuddu    1.292                                  1.44
100/011/002  uudd      1.382                                  1.45
100/020/001  uudd      1.385                                  1.44
100/011/003  uududd    1.576                                  1.42
110/021/002  uudduddu  1.585                                  1.45
100/040/001  uududdud  1.670                                  1.41
210/020/001  uudduudd  1.720                                  1.45
201/010/002  uuuudddd  1.720                                  1.44
101/011/003  uuuddd    1.786                                  1.45

The order that is called the lowest from here on, polymorph S12
uu in 100/010/001

Heisenberg fit, E = −Σ J s·s′ over pairs of unit spins within 13.5 Å, polymorph S12: 48 orders, rms energy 2.680 meV, rms miss of an order that is left out 0.145 meV
pair   distance (Å)  pairs a cell  J (meV)         error (meV)
Cr–Cr  3.60–3.60     1             0.786           0.029
Cr–Cr  3.65–3.67     2             0.791           0.020
Cr–Cr  6.24–6.24     2             0.065           0.015
Cr–Cr  6.34–6.34     4             -0.007          0.010
Cr–Cr  7.19–7.19     1             not determined
Cr–Cr  7.27–7.27     1             not determined
Cr–Cr  7.39–7.39     1             not determined
Cr–Cr  9.51–9.51     1             not determined
Cr–Cr  9.59–9.59     1             not determined
Cr–Cr  9.65–9.65     1             not determined
Cr–Cr  9.67–9.67     1             not determined
Cr–Cr  9.70–9.71     2             not determined
Cr–Cr  10.86–10.87   4             not determined
Cr–Cr  11.04–11.04   2             not determined
Cr–Cr  12.48–12.48   2             not determined
Cr–Cr  12.68–12.69   4             not determined
Cr–Cr  12.96–12.96   1             not determined
Cr–Cr  13.05–13.07   2             not determined
Cr–Cr  13.15–13.15   1             not determined
Cr–Cr  13.18–13.18   2             not determined
Cr–Cr  13.27–13.29   2             not determined

Our DFT code, HSE06, polymorph S12, the lowest order, run in supercell 100/010/002
Crystal: 40 atoms, lattice volume = 907.882 Å³
Magnetization: 16.0000 μB (190.0000 up, 174.0000 down)
Absolute magnetization: 16.5608 μB (∫|ρ↑−ρ↓|, with the PAW one-centre terms)
E sigma→0 (E₀):  -81929.375593 eV

Our DFT code, HSE06, polymorph S12, a rival (uudd in 100/010/002), run in supercell 100/010/002
Crystal: 40 atoms, lattice volume = 907.882 Å³
Magnetization: 0.0000 μB (182.0000 up, 182.0000 down)
Absolute magnetization: 16.5601 μB (∫|ρ↑−ρ↓|, with the PAW one-centre terms)
E sigma→0 (E₀):  -81929.375594 eV

That rival above the lowest order, polymorph S12. It is the closest among the orders that fit one supercell with the lowest, kept their moments before the hybrid and differ from it in the fitted pairs' alignments. The hybrid's difference is rounded to a hundredth of a meV
functional  meV a primitive cell
r²SCAN+U    0.002
HSE06       -0.000
other orders that lie below that rival in r²SCAN+U and weren't run in HSE06: 1, the nearest within 0.001 meV of the lowest

Classical Monte Carlo on the fitted couplings, without anisotropy, polymorph S12. Those that aren't determined keep the damped fit's own values. The order parameter m is the root of the spins' share in their strongest wavevector, and the other columns are the largest cell's. χ is from the net moment's mean square with nothing subtracted, so in a cell with a net moment it grows with the cell
T (K)  m, 512 spins  m, 1152 spins  m, 4608 spins  C (k_B a spin)  χ (μB/T a spin)  net moment / saturation  wavevector
0.497  0.698         0.647          0.770          1.02            1.51e+04         0.770                    0 0 0
0.659  0.754         0.698          0.516          1.00            3.97e+03         0.455                    0 0 0.125
0.875  0.689         0.630          0.533          1.04            2.22e+03         0.391                    0 0 0.125
1.16   0.668         0.733          0.554          1.04            842              0.263                    0 0 0.25
1.54   0.701         0.617          0.657          1.05            147              0.128                    0 0 0.125
2      0.608         0.597          0.524          1.10            960              0.385                    0 0 0.125
2.53   0.606         0.556          0.471          1.11            681              0.349                    0 0 0.25
3.35   0.589         0.497          0.404          1.41            163              0.201                    0 0 0.375
4.45   0.450         0.384          0.254          1.43            99.1             0.172                    0 0 0.125
5.5    0.307         0.217          0.124          1.28            10.8             0.063                    0 0 0.125
7.3    0.201         0.145          0.082          0.74            2.43             0.035                    0 0 0.25

Peaks in that Monte Carlo, polymorph S12
spins  peak of m's variance (K)  maximum of smoothed C (K)  its height (k_B a spin)
512    0.43                      5                          1.68
1152   0.72                      4.78                       1.64
4608   1.63                      3.86                       1.62
peak of m's variance for 8 sets of couplings drawn from the fit's errors, each cooled through half as many temperatures, 512 spins (K): 0.84, 1.73, 0.48, 3.41, 2.39, 1.57, 1.19, 1.61
their standard deviation (K): 0.92
m at the lowest temperature (0.198 K), from the smallest cell to the largest: 0.752, 0.807, 0.706
the largest cell's strongest wavevector at the 30 temperatures below the peak: 0 0 0 at 16; 0 0 0.125 at 12; 0 0 0.375 at 1; 0 0 0.25 at 1
its highest m there: 0.838
changes of that wavevector where m > 0.7: 0.2–0.24 K, [0.0, 0.0, 0.125] to [0.0, 0.0, 0.0]

The lowest order after its own relaxation in r²SCAN+U+D4, polymorph S12
state         atoms  volume (Å³ an atom)  space group  E (eV)        gap (eV)  moments (μB)
lowest order  20     22.697               P1           -41047.09844  1.426     Cr +3.48,+3.51

